# Phonons of Sn2OF2 in DFT: Mg5Zn8Sn5O4F28

Calculated with VASP (r²SCAN+rVV10) and phonopy.

## The displacements

| Run | Atom | Displacement (Å) | Energy above the undisplaced cell (meV) | Restoring force over displacement (eV/Å²) | Electronic steps |
| --- | --- | --- | --- | --- | --- |
| 1 | O 1 | −0.0152 0.0130 0.0000 | 2.30 | 11.026 | 14 |
| 2 | O 1 | −0.0125 −0.0000 −0.0156 | 4.46 | 20.001 | 16 |
| 3 | F 17 | −0.0152 0.0130 0.0000 | 0.47 | 2.046 | 14 |
| 4 | F 17 | 0.0152 0.0130 −0.0000 | 1.70 | 5.621 | 14 |
| 5 | F 17 | −0.0125 −0.0000 −0.0156 | −0.02 | 1.319 | 13 |
| 6 | Sn 49 | −0.0152 0.0130 0.0000 | 2.11 | 10.930 | 14 |
| 7 | Sn 49 | −0.0125 −0.0000 −0.0156 | 1.82 | 8.563 | 15 |
| 8 | Sn 65 | −0.0152 0.0130 0.0000 | 2.11 | 11.595 | 14 |
| 9 | Sn 65 | −0.0125 −0.0000 −0.0156 | 1.84 | 13.239 | 15 |
| 10 | O 1 | 0.0152 −0.0130 −0.0000 | 2.40 | 11.477 | 16 |
| 11 | O 1 | 0.0125 0.0000 0.0156 | 3.46 | 19.384 | 15 |
| 12 | F 17 | 0.0152 −0.0130 −0.0000 | 0.57 | 2.080 | 13 |
| 13 | F 17 | −0.0152 −0.0130 0.0000 | 0.68 | 5.240 | 12 |
| 14 | F 17 | 0.0125 0.0000 0.0156 | 0.78 | 1.335 | 13 |
| 15 | Sn 49 | 0.0152 −0.0130 −0.0000 | 2.59 | 11.602 | 13 |
| 16 | Sn 65 | 0.0152 −0.0130 −0.0000 | 2.91 | 12.381 | 13 |
| 17 | Sn 65 | 0.0125 0.0000 0.0156 | 3.76 | 14.685 | 13 |
| 18 | Sn 49 | 0.0125 0.0000 0.0156 | 1.81 | 8.573 | 16 |

## The run that the report quotes

```
DAV:  10    -0.112308360478E+04    0.80203E-04   -0.12233E-05   832   0.436E-02    0.484E-03
DAV:  11    -0.112308367697E+04   -0.72196E-04   -0.59101E-06   784   0.310E-02    0.230E-03
DAV:  12    -0.112308365988E+04    0.17090E-04   -0.23171E-06   648   0.241E-02    0.141E-03
DAV:  13    -0.112308365504E+04    0.48467E-05   -0.17747E-06   648   0.183E-02    0.112E-03
DAV:  14    -0.112308366296E+04   -0.79274E-05   -0.15902E-06   648   0.175E-02    0.801E-04
DAV:  15    -0.112308366014E+04    0.28261E-05   -0.15650E-06   624   0.131E-02    0.773E-04
DAV:  16    -0.112308365952E+04    0.61518E-06   -0.14569E-06   624   0.143E-02
   1 F= -.11230837E+04 E0= -.11230837E+04  d E =-.506930E-21
```

```
  FREE ENERGIE OF THE ION-ELECTRON SYSTEM (eV)
  ---------------------------------------------------
  free  energy   TOTEN  =     -1123.08365952 eV

  energy  without entropy=    -1123.08365952  energy(sigma->0) =    -1123.08365952
 POSITION                                       TOTAL-FORCE (eV/Angst)
 -----------------------------------------------------------------------------------
      4.38219      7.87713     -5.98694         0.268203      0.000000      0.328178
      3.75378      7.87713     -0.99254        -0.000915      0.000000      0.028302
     -0.21852     11.81570     -5.96903        -0.001533      0.001774      0.030877
     -0.85941     11.81570     -0.99026        -0.005241     -0.006795      0.026734
     -0.21852      3.93857     -5.96903        -0.001533     -0.001774      0.030877
     -0.85941      3.93857     -0.99026        -0.005241      0.006795      0.026734
     -4.83171      7.87713     -5.96675        -0.000028      0.000000      0.031487
     -5.47260      7.87713     -0.98799        -0.000592      0.000000      0.028043
    -11.69838      7.87713     -8.96044         0.004453     -0.000000     -0.029340
    -12.33927      7.87713     -3.98167        -0.052333     -0.000000     -0.085024
     -7.08519      3.93857     -8.96272         0.001412      0.002074     -0.030309
     -7.72608      3.93857     -3.98395         0.001303      0.002125     -0.029891
     -7.08519     11.81570     -8.96272         0.001412     -0.002074     -0.030309
     -7.72608     11.81570     -3.98395         0.001303     -0.002125     -0.029891
     -2.47200      7.87713     -8.96500        -0.005020      0.000000     -0.035954
     -3.11289      7.87713     -3.98623        -0.000465      0.000000     -0.031310
    -11.37461      6.44319     -6.44121        -0.024179     -0.017701     -0.005319
     -2.78912     14.32033     -1.46699        -0.017631     -0.016898     -0.014247
     -6.76142      2.50463     -6.44348        -0.017754     -0.012124     -0.007739
      1.82407     10.38176     -1.46927        -0.016883     -0.019661     -0.011297
     -6.76142     10.38176     -6.44348        -0.018923     -0.020730     -0.009646
     -7.40231     10.38176     -1.46472        -0.014226     -0.017211     -0.013301
     -2.14823      6.44319     -6.44576        -0.022017     -0.023104     -0.008063
     -2.78912      6.44319     -1.46699        -0.016194     -0.019916     -0.012428
     -5.15547      1.43394     -8.48599         0.026187      0.035496     -0.004426
      3.43002      9.31108     -3.51178         0.024538      0.016601      0.004680
     -9.76867      5.37251     -8.48371         0.017559      0.019897      0.011355
     -1.18318     13.24964     -3.50950         0.015240      0.020465      0.009284
     -0.54228      5.37251     -8.48827         0.015557      0.016816      0.011937
     -1.18318      5.37251     -3.50950         0.015375      0.017839      0.012127
     -5.15547      9.31108     -8.48599         0.017989      0.019054      0.010231
     -5.79637      9.31108     -3.50722         0.017957      0.019766      0.010242
    -11.37461      9.31108     -6.44121        -0.024179      0.017701     -0.005319
     -2.78912      1.43394     -1.46699        -0.017631      0.016898     -0.014247
     -6.76142      5.37251     -6.44348        -0.018923      0.020730     -0.009646
     -7.40231      5.37251     -1.46472        -0.014226      0.017211     -0.013301
     -6.76142     13.24964     -6.44348        -0.017754      0.012124     -0.007739
      1.82407      5.37251     -1.46927        -0.016883      0.019661     -0.011297
     -2.14823      9.31108     -6.44576        -0.022017      0.023104     -0.008063
     -2.78912      9.31108     -1.46699        -0.016194      0.019916     -0.012428
     -5.15547     14.32033     -8.48599         0.026187     -0.035496     -0.004426
      3.43002      6.44319     -3.51178         0.024538     -0.016601      0.004680
     -0.54228     10.38176     -8.48827         0.015557     -0.016816      0.011937
     -1.18318     10.38176     -3.50950         0.015375     -0.017839      0.012127
     -9.76867     10.38176     -8.48371         0.017559     -0.019897      0.011355
     -1.18318      2.50463     -3.50950         0.015240     -0.020465      0.009284
     -5.15547      6.44319     -8.48599         0.017989     -0.019054      0.010231
     -5.79637      6.44319     -3.50722         0.017957     -0.019766      0.010242
     -4.61319      9.51956      0.00228        -0.008516      0.016747      0.005370
     -3.97230      1.64242     -4.97649        -0.041752     -0.029756     -0.049019
     -0.00000      5.58099      0.00000        -0.000438      0.016125      0.000113
     -8.58549      5.58099     -4.97421         0.002703      0.016156     -0.001092
      0.00000     13.45812     -0.00000         0.001577      0.025922      0.002646
      0.64089      5.58099     -4.97877         0.002465      0.020973     -0.003815
      4.61319      9.51956     -0.00228         0.000014      0.016400      0.003219
     -3.97230      9.51956     -4.97649         0.001276      0.016363     -0.000707
     -4.61319      6.23471      0.00228        -0.008516     -0.016747      0.005370
     -3.97230     14.11185     -4.97649        -0.041752      0.029756     -0.049019
      0.00000      2.29615     -0.00000         0.001577     -0.025922      0.002646
      0.64089     10.17328     -4.97877         0.002465     -0.020973     -0.003815
     -0.00000     10.17328      0.00000        -0.000438     -0.016125      0.000113
     -8.58549     10.17328     -4.97421         0.002703     -0.016156     -0.001092
      4.61319      6.23471     -0.00228         0.000014     -0.016400      0.003219
     -3.97230      6.23471     -4.97649         0.001276     -0.016363     -0.000707
      2.90655      7.87713     -7.39799        -0.174778     -0.000000     -0.163012
      2.26566      7.87713     -2.41922        -0.034310      0.000000     -0.031037
     -1.70664     11.81570     -7.39571        -0.025482     -0.003959     -0.037192
     -2.34753     11.81570     -2.41694        -0.023755     -0.003885     -0.030934
     -1.70664      3.93857     -7.39571        -0.025482      0.003959     -0.037192
     -2.34753      3.93857     -2.41694        -0.023755      0.003885     -0.030934
     -6.31983      7.87713     -7.39344        -0.029036     -0.000000     -0.035292
     -6.96072      7.87713     -2.41467        -0.028203      0.000000     -0.031504
    -10.21026      7.87713     -7.53376         0.031016      0.000000      0.028300
    -10.85115      7.87713     -2.55499         0.042775      0.000000      0.048402
     -5.59707      3.93857     -7.53604         0.024917     -0.007707      0.033178
     -6.23796      3.93857     -2.55727         0.025258      0.003838      0.036765
     -5.59707     11.81570     -7.53604         0.024917      0.007707      0.033178
     -6.23796     11.81570     -2.55727         0.025258     -0.003838      0.036765
     -0.98388      7.87713     -7.53831         0.036467      0.000000      0.035858
     -1.62477      7.87713     -2.55955         0.029156      0.000000      0.035235
 -----------------------------------------------------------------------------------
    total drift:                               -0.000516      0.000000     -0.000089
```

## Frequencies at the wave vectors that the supercell holds, in THz

(0.500, 0.500, 0.500): 0.78 0.99 1.24 1.80 1.84 2.29 2.61 3.38 3.43 3.43 3.68 3.77 4.10 4.10 4.13 4.23 5.39 6.03 6.27 7.06 7.10 8.69 8.87 9.43 10.07 10.91 13.03 15.10 16.16 19.11

(0.000, 0.500, 0.500): 0.84 1.39 1.56 1.76 2.29 2.49 2.75 2.76 3.21 3.27 3.53 3.86 4.02 4.12 4.20 5.51 5.74 5.88 6.28 6.93 7.51 7.96 8.40 8.78 10.70 12.05 12.90 15.06 16.19 20.12

(0.250, 0.000, 0.500): 1.06 1.36 1.46 1.84 2.20 2.50 2.86 2.97 3.27 3.46 3.65 3.83 3.91 4.16 4.62 5.15 5.48 5.88 6.01 6.79 7.41 8.46 8.57 9.67 10.16 11.28 12.92 15.42 16.37 19.44

(0.500, 0.000, 0.000): 1.35 1.36 2.11 2.17 2.26 2.86 3.19 3.20 3.31 3.33 3.39 3.46 3.81 4.33 4.97 5.28 5.32 5.78 6.37 6.71 7.01 7.70 8.72 9.31 10.56 11.84 12.91 14.67 16.79 19.65

Further known sources of error: the electrons' incomplete convergence.
